# A search for the first reaction for S18: KRbNb3TlO9

Its self-consistent runs, the preliminary ones and those for corrections included. Energies and band edges depend on the cutoff and k-points, and different programs and functionals share no zero
| Program | Functional | Cutoff (eV) | Cell | Å³/atom | k-points | Energy (eV) | Pressure (GPa) | Largest force (eV/Å) |
| --- | --- | --- | --- | --- | --- | --- | --- | --- |
| VASP | r2scan+rvv10 (spin) | 500 | K1Nb1O3 | 13.095 | 16 | −65.56003 |  | 0.2388 |
| VASP | r2scan+rvv10 | 600 | K1Nb1O3 | 12.877 | 12 | −65.57891 | 0.092 | 0.0191 |
| VASP | r2scan+rvv10 | 600 | K1Nb1O3 | 12.877 | 58 | −65.58123 | 0.087 | 0.0522 |
| VASP | r2scan+rvv10 (spin) | 500 | Rb4Nb4O12 | 17.408 | 10 | −291.61429 |  | 0.1129 |
| VASP | r2scan+rvv10 | 600 | Rb4Nb4O12 | 17.088 | 7 | −291.67916 | 0.040 | 0.0196 |
| VASP | r2scan+rvv10 | 600 | Rb4Nb4O12 | 17.088 | 37 | −291.67972 | 0.059 | 0.0200 |
| VASP | r2scan+rvv10 (spin) | 500 | Nb8Tl8O24 | 15.307 | 6 | −861.12168 |  | 0.1408 |
| VASP | r2scan+rvv10 | 600 | Nb8Tl8O24 | 15.072 | 4 | −861.30173 | 0.031 | 0.0237 |
| VASP | r2scan+rvv10 | 600 | Nb8Tl8O24 | 15.072 | 14 | −861.29224 | 0.071 | 0.0232 |
| VASP | r2scan+rvv10 | 600 | C1O2 | 650.000 | 1 | −25.19194 | −0.000 | 0.0065 |
| VASP | r2scan+rvv10 | 600 | C1O2 | 650.000 | 1 | −25.19194 | −0.000 | 0.0066 |
| VASP | r2scan+rvv10 (spin) | 500 | C4O8 | 17.268 | 4 | −101.83379 |  | 0.3835 |
| VASP | r2scan+rvv10 | 600 | C4O8 | 13.412 | 4 | −102.13508 | −0.073 | 0.0234 |
| VASP | r2scan+rvv10 | 600 | C4O8 | 13.446 | 4 | −102.13466 | −0.009 | 0.0006 |
| VASP | r2scan+rvv10 | 600 | C4O8 | 13.446 | 15 | −102.13500 | −0.185 | 0.0004 |
| VASP | r2scan+rvv10 (spin) | 500 | C4O8 | 14.733 | 6 | −102.00402 |  | 0.3249 |
| VASP | r2scan+rvv10 | 600 | C4O8 | 13.441 | 4 | −102.13432 | −0.038 | 0.0099 |
| VASP | r2scan+rvv10 | 600 | C4O8 | 13.441 | 15 | −102.13514 | −0.208 | 0.0097 |
| VASP | r2scan+rvv10 (spin) | 500 | C2O4 | 14.759 | 18 | −50.96311 |  | 0.3321 |
| VASP | r2scan+rvv10 | 600 | C2O4 | 13.429 | 15 | −51.01568 | −0.078 | 0.0307 |
| VASP | r2scan+rvv10 | 600 | C2O4 | 13.429 | 60 | −51.01582 | −0.233 | 0.0301 |
| VASP | r2scan+rvv10 (spin) | 500 | Rb4C4O10 | 15.757 | 9 | −192.76368 |  | 0.1319 |
| VASP | r2scan+rvv10 | 600 | Rb4C4O10 | 15.259 | 6 | −192.84764 | 0.025 | 0.0139 |
| VASP | r2scan+rvv10 | 600 | Rb4C4O10 | 15.259 | 28 | −192.84815 | −0.071 | 0.0140 |
| VASP | r2scan+rvv10 (spin) | 500 | Rb8C4O12 | 18.172 | 7 | −281.69896 |  | 0.1248 |
| VASP | r2scan+rvv10 | 600 | Rb8C4O12 | 17.280 | 6 | −281.81354 | 0.018 | 0.0334 |
| VASP | r2scan+rvv10 | 600 | Rb8C4O12 | 17.280 | 20 | −281.81406 | −0.042 | 0.0339 |
| VASP | r2scan+rvv10 (spin) | 500 | Nb8Tl4O22 | 12.791 | 6 | −633.61015 |  | 0.2128 |
| VASP | r2scan+rvv10 | 600 | Nb8Tl4O22 | 12.694 | 4 | −633.71934 | 0.067 | 0.0278 |
| VASP | r2scan+rvv10 | 600 | Nb8Tl4O22 | 12.694 | 18 | −633.72486 | 0.102 | 0.0281 |
| VASP | r2scan+rvv10 (spin) | 500 | Rb8C4O12 | 18.472 | 6 | −281.53325 |  | 0.1804 |
| VASP | r2scan+rvv10 | 600 | Rb8C4O12 | 17.270 | 5 | −281.71395 | −0.051 | 0.0297 |
| VASP | r2scan+rvv10 | 600 | Rb8C4O12 | 17.273 | 5 | −281.71424 | −0.027 | 0.0056 |
| VASP | r2scan+rvv10 | 600 | Rb8C4O12 | 17.273 | 16 | −281.71487 | −0.094 | 0.0058 |
| VASP | r2scan+rvv10 (spin) | 500 | Tl4C2O6 | 17.897 | 9 | −279.59696 |  | 0.1809 |
| VASP | r2scan+rvv10 | 600 | Tl4C2O6 | 17.143 | 9 | −279.66420 | −0.098 | 0.0206 |
| VASP | r2scan+rvv10 | 600 | Tl4C2O6 | 17.143 | 32 | −279.66435 | −0.164 | 0.0183 |
| VASP | r2scan+rvv10 (spin) | 500 | Rb4Nb20O52 | 13.887 | 4 | −1103.24393 |  | 0.2230 |
| VASP | r2scan+rvv10 | 600 | Rb4Nb20O52 | 13.612 | 3 | −1103.62667 | −0.003 | 0.0208 |
| VASP | r2scan+rvv10 | 600 | Rb4Nb20O52 | 13.612 | 12 | −1103.63740 | −0.048 | 0.0165 |
| VASP | r2scan+rvv10 (spin) | 500 | Rb2Nb6O16 | 15.705 | 9 | −348.68998 |  | 0.0975 |
| VASP | r2scan+rvv10 | 600 | Rb2Nb6O16 | 15.491 | 6 | −348.76763 | −0.067 | 0.0120 |
| VASP | r2scan+rvv10 | 600 | Rb2Nb6O16 | 15.491 | 18 | −348.76937 | −0.064 | 0.0111 |
| VASP | r2scan+rvv10 (spin) | 500 | K4Nb20O52 | 13.663 | 4 | −1072.39743 |  | 0.2212 |
| VASP | r2scan+rvv10 | 600 | K4Nb20O52 | 13.397 | 3 | −1072.79423 | 0.070 | 0.0166 |
| VASP | r2scan+rvv10 | 600 | K4Nb20O52 | 13.397 | 12 | −1072.79999 | 0.086 | 0.0143 |
| VASP | r2scan+rvv10 (spin) | 500 | Tl6Nb14O38 | 15.171 | 4 | −1050.77242 |  | 0.2449 |
| VASP | r2scan+rvv10 | 600 | Tl6Nb14O38 | 14.938 | 4 | −1051.08614 | −0.018 | 0.0115 |
| VASP | r2scan+rvv10 | 600 | Tl6Nb14O38 | 14.938 | 16 | −1051.08623 | −0.001 | 0.0093 |
| VASP | r2scan+rvv10 (spin) | 500 | Tl4Nb20O52 | 13.868 | 4 | −1240.93349 |  | 0.2152 |
| VASP | r2scan+rvv10 | 600 | Tl4Nb20O52 | 13.561 | 3 | −1241.34892 | 0.039 | 0.0060 |
| VASP | r2scan+rvv10 | 600 | Tl4Nb20O52 | 13.561 | 12 | −1241.36570 | 0.001 | 0.0094 |
| VASP | r2scan+rvv10 (spin) | 500 | Nb8Tl8O24 | 15.319 | 7 | −861.14301 |  | 0.1435 |
| VASP | r2scan+rvv10 | 600 | Nb8Tl8O24 | 15.079 | 7 | −861.31545 | 0.113 | 0.0286 |
| VASP | r2scan+rvv10 | 600 | Nb8Tl8O24 | 15.079 | 20 | −861.30927 | 0.131 | 0.0269 |
| VASP | r2scan+rvv10 (spin) | 500 | K6Nb14O38 | 14.952 | 4 | −797.60530 |  | 0.2048 |
| VASP | r2scan+rvv10 | 600 | K6Nb14O38 | 14.711 | 4 | −797.90594 | −0.060 | 0.0348 |
| VASP | r2scan+rvv10 | 600 | K6Nb14O38 | 14.711 | 16 | −797.90533 | −0.028 | 0.0327 |
| VASP | r2scan+rvv10 (spin) | 500 | Nb5Tl3O14 | 17.630 | 6 | −421.90661 |  | 0.2043 |
| VASP | r2scan+rvv10 | 600 | Nb5Tl3O14 | 14.932 | 4 | −423.75421 | 0.062 | 0.0405 |
| VASP | r2scan+rvv10 | 600 | Nb5Tl3O14 | 14.909 | 6 | −423.87420 | −0.012 | 0.0266 |
| VASP | r2scan+rvv10 | 600 | Nb5Tl3O14 | 14.909 | 16 | −423.90415 | −0.020 | 0.0324 |
| VASP | r2scan+rvv10 (spin) | 500 | Tl2Nb6O16 | 15.600 | 9 | −417.55280 |  | 0.1350 |
| VASP | r2scan+rvv10 | 600 | Tl2Nb6O16 | 15.287 | 6 | −417.65656 | 0.058 | 0.0297 |
| VASP | r2scan+rvv10 | 600 | Tl2Nb6O16 | 15.287 | 18 | −417.65235 | 0.097 | 0.0294 |
| VASP | r2scan+rvv10 (spin) | 500 | K2Nb6O16 | 15.146 | 9 | −333.25476 |  | 0.1059 |
| VASP | r2scan+rvv10 | 600 | K2Nb6O16 | 14.889 | 6 | −333.33953 | −0.035 | 0.0124 |
| VASP | r2scan+rvv10 | 600 | K2Nb6O16 | 14.889 | 26 | −333.33986 | −0.007 | 0.0132 |
| VASP | r2scan+rvv10 (spin) | 500 | Rb2Nb6O16 | 16.166 | 8 | −348.50665 |  | 0.1226 |
| VASP | r2scan+rvv10 | 600 | Rb2Nb6O16 | 16.012 | 6 | −348.58254 | −0.081 | 0.0188 |
| VASP | r2scan+rvv10 | 600 | Rb2Nb6O16 | 16.012 | 18 | −348.58253 | −0.046 | 0.0169 |
